# HSE06 under pressure for S2: LuTa3SeBr22

Its self-consistent runs, the preliminary ones and those for corrections included. Energies and band edges depend on the cutoff and k-points, and different programs and functionals share no zero. A gap that is reported also takes in k-points off these meshes
| Program | Functional | Cutoff (eV) | Cell | Å³/atom | k-points | Energy (eV) | Band edges on its mesh (eV) | Pressure (GPa) | Largest force (eV/Å) |
| --- | --- | --- | --- | --- | --- | --- | --- | --- | --- |
| Our DFT code | r2scan+rvv10 | 500 | Lu1Ta3Se1Br22 | 31.279 | 26 | −111482.67863 | 2.6345 4.6730 | −0.112 | 0.0009 |
| Our DFT code | r2scan+rvv10 | 500 | Lu1Ta3Se1Br22 | 31.594 | 26 | −111482.66575 | 2.5285 4.5405 | −0.225 | 0.0014 |
| Our DFT code | r2scan+rvv10 | 500 | Lu1Ta3Se1Br22 | 31.594 | 26 | −111482.66604 | 2.5220 4.5736 | −0.210 | 0.0012 |
| Our DFT code | r2scan+rvv10 | 500 | Lu1Ta3Se1Br22 | 31.594 | 26 | −111482.66852 | 2.5317 4.5752 | −0.237 | 0.0006 |
| Our DFT code | r2scan+rvv10 | 500 | Lu1Ta3Se1Br22 | 31.279 | 26 | −111482.67394 | 2.6318 4.6764 | −0.113 | 0.0015 |
| Our DFT code | r2scan+rvv10 | 500 | Lu1Ta3Se1Br22 | 31.279 | 26 | −111482.67489 | 2.6275 4.6727 | −0.109 | 0.0021 |
| Our DFT code | r2scan+rvv10 | 500 | Lu1Ta3Se1Br22 | 31.279 | 26 | −111482.67477 | 2.6375 4.6710 | −0.110 | 0.0010 |
| Our DFT code | r2scan+rvv10 | 500 | Lu1Ta3Se1Br22 | 30.660 | 26 | −111482.67789 | 2.8562 4.8977 | 0.147 | 0.0019 |
| Our DFT code | r2scan+rvv10 | 500 | Lu1Ta3Se1Br22 | 31.911 | 26 | −111482.65416 | 2.4191 4.4536 | −0.327 | 0.0017 |
| Our DFT code | r2scan+rvv10 | 500 | Lu1Ta3Se1Br22 | 30.660 | 26 | −111482.67786 | 2.8558 4.8979 | 0.147 | 0.0018 |
| Our DFT code | r2scan+rvv10 | 500 | Lu1Ta3Se1Br22 | 31.911 | 26 | −111482.65420 | 2.4193 4.4535 | −0.327 | 0.0017 |
| Our DFT code | hse06 | 500 | Lu1Ta3Se1Br22 | 31.279 | 5 | −111296.98633 | 2.2441 4.9791 |  |  |
| Our DFT code | r2scan+rvv10 | 500 | Lu1Ta3Se1Br22 | 30.660 | 10 | −111482.67756 | 2.8559 4.8980 |  |  |
| Our DFT code | r2scan+rvv10 | 500 | Lu1Ta3Se1Br22 | 31.279 | 10 | −111482.67838 | 2.6367 4.6730 |  |  |
| Our DFT code | r2scan+rvv10 | 500 | Lu1Ta3Se1Br22 | 31.911 | 10 | −111482.65399 | 2.4234 4.4535 |  |  |
| Our DFT code | hse06 | 500 | Lu1Ta3Se1Br22 | 30.660 | 5 | −111296.83321 | 2.4826 5.1758 |  |  |
| Our DFT code | hse06 | 500 | Lu1Ta3Se1Br22 | 31.279 | 5 | −111296.98311 | 2.2401 4.9520 |  |  |
| Our DFT code | hse06 | 500 | Lu1Ta3Se1Br22 | 31.911 | 5 | −111297.10831 | 2.0043 4.7334 |  |  |
